# A search for the first reaction for F2-1: Mg3Ga2B4O12

Its self-consistent runs, the preliminary ones and those for corrections included. Energies and band edges depend on the cutoff and k-points, and different programs and functionals share no zero
| Program | Functional | Cutoff (eV) | Cell | Å³/atom | k-points | Energy (eV) | Pressure (GPa) | Largest force (eV/Å) |
| --- | --- | --- | --- | --- | --- | --- | --- | --- |
| VASP | r2scan+rvv10 (spin) | 500 | Ga2B2O6 | 8.589 | 13 | −95.07110 |  | 0.0368 |
| VASP | r2scan+rvv10 | 600 | Ga2B2O6 | 8.534 | 10 | −95.09014 | 0.022 | 0.0010 |
| VASP | r2scan+rvv10 | 600 | Ga2B2O6 | 8.534 | 32 | −95.09104 | 0.049 | 0.0010 |
| VASP | r2scan+rvv10 (spin) | 500 | Mg8B8O20 | 9.500 | 8 | −310.24370 |  | 0.1253 |
| VASP | r2scan+rvv10 | 600 | Mg8B8O20 | 9.356 | 6 | −310.29608 | −0.010 | 0.0275 |
| VASP | r2scan+rvv10 | 600 | Mg8B8O20 | 9.356 | 21 | −310.29709 | 0.003 | 0.0279 |
| VASP | r2scan+rvv10 (spin) | 500 | Mg4Ga4B4O16 | 9.406 | 9 | −255.09398 |  | 0.1736 |
| VASP | r2scan+rvv10 | 600 | Mg4Ga4B4O16 | 9.301 | 8 | −255.14340 | 0.011 | 0.0095 |
| VASP | r2scan+rvv10 | 600 | Mg4Ga4B4O16 | 9.301 | 24 | −255.14543 | 0.010 | 0.0096 |
| VASP | r2scan+rvv10 (spin) | 500 | Al10O16 | 9.125 | 8 | −240.58110 |  | 0.3450 |
| VASP | r2scan+rvv10 (spin) | 600 | Al10O16 | 9.067 | 8 | −240.60409 | 0.069 | 0.0064 |
| VASP | r2scan+rvv10 | 500 | Al10O16 | 9.067 | 10 | −240.20848 |  | 0.4661 |
| VASP | r2scan+rvv10 (spin) | 500 | Al10O16 | 9.067 | 10 | −240.61186 |  | 0.0063 |
| VASP | r2scan+rvv10 (spin) | 500 | Al10O16 | 9.067 | 10 | −240.59540 |  | 0.0712 |
| VASP | r2scan+rvv10 (spin) | 500 | Al10O16 | 9.067 | 18 | −240.40146 |  | 0.2677 |
| VASP | r2scan+rvv10 (spin) | 600 | Al10O16 | 9.067 | 24 | −240.60616 | 0.078 | 0.0062 |
| VASP | r2scan+rvv10 (spin) | 500 | Al4O6 | 8.514 | 13 | −95.09788 |  | 0.0292 |
| VASP | r2scan+rvv10 | 600 | Al4O6 | 8.441 | 10 | −95.10422 | 0.030 | 0.0027 |
| VASP | r2scan+rvv10 | 600 | Al4O6 | 8.441 | 32 | −95.10554 | 0.064 | 0.0028 |
| VASP | r2scan+rvv10 (spin) | 500 | Al4O6 | 9.364 | 20 | −94.79500 |  | 0.0631 |
| VASP | r2scan+rvv10 | 600 | Al4O6 | 9.300 | 13 | −94.79479 | 0.026 | 0.0050 |
| VASP | r2scan+rvv10 | 600 | Al4O6 | 9.300 | 69 | −94.79680 | 0.010 | 0.0049 |
| VASP | r2scan+rvv10 (spin) | 500 | Al16O24 | 8.998 | 8 | −379.15759 |  | 0.0680 |
| VASP | r2scan+rvv10 | 600 | Al16O24 | 8.921 | 6 | −379.18509 | −0.019 | 0.0153 |
| VASP | r2scan+rvv10 | 600 | Al16O24 | 8.921 | 18 | −379.18873 | 0.033 | 0.0154 |
| VASP | r2scan+rvv10 (spin) | 500 | Ga8Mg4O16 | 10.117 | 9 | −264.55276 |  | 0.1356 |
| VASP | r2scan+rvv10 | 600 | Ga8Mg4O16 | 10.057 | 6 | −264.59184 | −0.010 | 0.0135 |
| VASP | r2scan+rvv10 | 600 | Ga8Mg4O16 | 10.057 | 16 | −264.59765 | −0.009 | 0.0135 |
| VASP | r2scan+rvv10 (spin) | 500 | Mg4Al4B4O16 | 8.651 | 10 | −250.59277 |  | 0.1128 |
| VASP | r2scan+rvv10 | 600 | Mg4Al4B4O16 | 8.562 | 8 | −250.59648 | −0.013 | 0.0072 |
| VASP | r2scan+rvv10 | 600 | Mg4Al4B4O16 | 8.562 | 24 | −250.59714 | −0.007 | 0.0077 |
| VASP | r2scan+rvv10 (spin) | 500 | Al4Ga4Mg4O16 | 9.648 | 9 | −260.12614 |  | 0.1543 |
| VASP | r2scan+rvv10 | 600 | Al4Ga4Mg4O16 | 9.576 | 6 | −260.15424 | 0.059 | 0.0053 |
| VASP | r2scan+rvv10 | 600 | Al4Ga4Mg4O16 | 9.576 | 16 | −260.15635 | 0.039 | 0.0067 |
| VASP | r2scan+rvv10 (spin) | 500 | Ga4Mg8B4O20 | 9.342 | 8 | −319.85303 |  | 0.2391 |
| VASP | r2scan+rvv10 | 600 | Ga4Mg8B4O20 | 9.243 | 6 | −319.87662 | 0.029 | 0.0135 |
| VASP | r2scan+rvv10 | 600 | Ga4Mg8B4O20 | 9.243 | 22 | −319.87873 | 0.002 | 0.0128 |
